# Powder patterns and thermal motion: KRbAgSn3F9, polymorph S274

DFT here is VASP in r²SCAN+rVV10.

The nominal charges in KRbAgSn3F9 are K +1, Rb +1, Ag +1, Sn +2 and F -1.

Conventional cell of polymorph S274 at 300 K, from DFT's static cell and the learned potential's expansion by zero-point and thermal motion together
| Space group | a (Å) | b | c | α (°) | β | γ |
| --- | --- | --- | --- | --- | --- | --- |
| P1 | 6.126 | 8.652 | 11.265 | 78.3 | 75.3 | 90.2 |

Its highest X-ray peaks from 2θ = 3.1° to 70°, simulated for a wavelength of 1.5406 Å and lines 0.12° wide, each given by the reflection that adds the most at its top, and how far the learned potential's own cell would shift that
| h k l | d (Å) | 2θ (°) | Peak's height (highest = 100) | Shift in 2θ (°) |
| --- | --- | --- | --- | --- |
| 0 0 1 | 10.652 | 8.29 | 38 | −0.01 |
| 1 2 1 | 3.528 | 25.23 | 100 | −0.04 |
| 1 0 3 | 3.469 | 25.66 | 21 | −0.13 |
| 2 0 1 | 3.062 | 29.14 | 32 | −0.28 |
| 0 4 1 | 2.163 | 41.73 | 28 | 0.09 |
| 2 2 4 | 2.146 | 42.07 | 13 | −0.21 |

Mean square displacements in S274 at 300 K, in the learned potential (Å²)
| F | K | Rb | Ag | Sn |
| --- | --- | --- | --- | --- |
| 0.0404 | 0.0215 | 0.0209 | 0.0285 | 0.0186 |

Limits and warnings
Texture, absorption, anomalous scattering and diffuse scattering are left out.
In S274 52% of the rms force at 300 K isn't harmonic, so its values at that temperature and above are rough.
No separate long-range electric term is added to the phonons, so the splitting of longitudinal from transverse optical modes is missing at Γ and rough near it.
